# A search for the first reaction for S1: SrVPo3

Its self-consistent runs, the preliminary ones and those for corrections included. Energies and band edges depend on the program, functional, cutoff and k-points. VASP's pressures are less well converged than its energies
| Program | Functional | Cutoff (eV) | Cell | Å³/atom | k-points | Energy (eV) | Pressure (GPa) | Largest force (eV/Å) |
| --- | --- | --- | --- | --- | --- | --- | --- | --- |
| VASP | r2scan+rvv10 (spin) | 500 | Sr1Po1 | 40.395 | 8 | −81.87916 |  | 0.0000 |
| VASP | r2scan+rvv10 | 600 | Sr1Po1 | 39.592 | 8 | −81.88693 | 0.033 | 0.0000 |
| VASP | r2scan+rvv10 | 600 | Sr1Po1 | 39.592 | 16 | −81.90217 | −0.034 | 0.0000 |
| VASP | r2scan+rvv10 (spin) | 500 | V4Po8 | 28.628 | 4 | −536.86711 |  | 0.2379 |
| VASP | r2scan+rvv10 (spin) | 600 | V4Po8 | 28.554 | 4 | −536.98941 | 0.060 | 0.0219 |
| VASP | r2scan+rvv10 (spin) | 600 | V4Po8 | 28.554 | 15 | −536.99024 | 0.012 | 0.0282 |
| VASP | r2scan+rvv10 | 500 | V4Po8 | 28.554 | 6 | −530.36504 |  | 1.0156 |
| VASP | r2scan+rvv10 (spin) | 500 | V4Po8 | 28.554 | 6 | −536.88102 |  | 0.0296 |
| VASP | r2scan+rvv10 (spin) | 500 | V4Po8 | 28.554 | 14 | −536.61860 |  | 0.0142 |
| VASP | r2scan+rvv10 (spin) | 500 | V8Po16 | 28.554 | 9 | −1073.54054 |  | 0.1148 |
| VASP | r2scan+rvv10 (spin) | 600 | V4Po8 | 28.554 | 8 | −536.98923 | 0.012 | 0.0292 |
| VASP | r2scan+rvv10 (spin) | 500 | Sr2Po4 | 38.914 | 6 | −281.09069 |  | 0.0006 |
| VASP | r2scan+rvv10 | 600 | Sr2Po4 | 37.477 | 6 | −281.14522 | −0.000 | 0.0011 |
| VASP | r2scan+rvv10 | 600 | Sr2Po4 | 37.477 | 18 | −281.13115 | 0.014 | 0.0088 |
| VASP | r2scan+rvv10 (spin) | 500 | V3Po4 | 28.511 | 9 | −283.19973 |  | 0.9587 |
| VASP | r2scan+rvv10 (spin) | 600 | V3Po4 | 26.646 | 18 | −284.64786 | −0.030 | 0.0157 |
| VASP | r2scan+rvv10 (spin) | 600 | V3Po4 | 26.617 | 18 | −284.64780 | 0.006 | 0.0231 |
| VASP | r2scan+rvv10 | 500 | V3Po4 | 26.617 | 40 | −281.24359 |  | 0.8773 |
| VASP | r2scan+rvv10 (spin) | 500 | V3Po4 | 26.617 | 40 | −284.56317 |  | 0.0350 |
| VASP | r2scan+rvv10 (spin) | 500 | V3Po4 | 26.617 | 40 | −284.45418 |  | 0.1700 |
| VASP | r2scan+rvv10 (spin) | 500 | V3Po4 | 26.617 | 40 | −284.36037 |  | 0.3072 |
| VASP | r2scan+rvv10 (spin) | 500 | V6Po8 | 26.617 | 38 | −568.94506 |  | 0.1247 |
| VASP | r2scan+rvv10 (spin) | 500 | V3Po4 | 26.617 | 43 | −284.56365 |  | 0.0308 |
| VASP | r2scan+rvv10 (spin) | 500 | V6Po8 | 26.617 | 31 | −568.95867 |  | 0.1544 |
| VASP | r2scan+rvv10 (spin) | 500 | V3Po4 | 26.617 | 61 | −284.56230 |  | 0.0282 |
| VASP | r2scan+rvv10 (spin) | 500 | V6Po8 | 26.617 | 38 | −568.94620 |  | 0.1420 |
| VASP | r2scan+rvv10 (spin) | 500 | V3Po4 | 26.617 | 43 | −284.56114 |  | 0.0392 |
| VASP | r2scan+rvv10 (spin) | 500 | V6Po8 | 26.617 | 38 | −568.86718 |  | 0.2037 |
| VASP | r2scan+rvv10 (spin) | 600 | V3Po4 | 26.617 | 72 | −284.62856 | 0.058 | 0.0271 |
| VASP | r2scan+rvv10 (spin) | 500 | V3Po4 | 28.511 | 40 | −283.21820 |  | 0.9643 |
| VASP | r2scan+rvv10 (spin) | 500 | V3Po4 | 28.511 | 40 | −283.08979 |  | 1.0541 |
| VASP | r2scan+rvv10 (spin) | 500 | V6Po8 | 28.511 | 38 | −566.26378 |  | 1.0955 |
| VASP | r2scan+rvv10 (spin) | 500 | V3Po4 | 28.511 | 43 | −283.21058 |  | 0.9642 |
| VASP | r2scan+rvv10 (spin) | 500 | Po3 | 38.978 | 9 | −176.42415 |  | 0.1847 |
| VASP | r2scan+rvv10 | 600 | Po3 | 37.831 | 9 | −176.47221 | −0.032 | 0.0028 |
| VASP | r2scan+rvv10 | 600 | Po3 | 37.831 | 31 | −176.51426 | −0.193 | 0.0213 |
| VASP | r2scan+rvv10 (spin) | 500 | V4Po4 | 25.839 | 10 | −299.48182 |  | 0.2220 |
| VASP | r2scan+rvv10 (spin) | 600 | V4Po4 | 25.653 | 16 | −300.32328 | −0.036 | 0.0085 |
| VASP | r2scan+rvv10 (spin) | 600 | V4Po4 | 25.686 | 10 | −300.28099 | −0.003 | 0.0152 |
| VASP | r2scan+rvv10 (spin) | 600 | V4Po4 | 25.686 | 30 | −300.33574 | −0.078 | 0.0232 |
| VASP | r2scan+rvv10 | 500 | V4Po4 | 25.686 | 16 | −293.57395 |  | 0.0125 |
| VASP | r2scan+rvv10 (spin) | 500 | V4Po4 | 25.686 | 16 | −300.24510 |  | 0.0209 |
| VASP | r2scan+rvv10 (spin) | 500 | V4Po4 | 25.686 | 16 | −300.61330 |  | 0.0490 |
| VASP | r2scan+rvv10 (spin) | 500 | V4Po4 | 25.686 | 16 | −300.20946 |  | 0.0218 |
| VASP | r2scan+rvv10 (spin) | 500 | V4Po4 | 25.686 | 16 | −300.62070 |  | 0.0233 |
| VASP | r2scan+rvv10 (spin) | 500 | V8Po8 | 25.686 | 10 | −601.22456 |  | 0.0853 |
| VASP | r2scan+rvv10 (spin) | 500 | V4Po4 | 25.686 | 16 | −300.24394 |  | 0.0237 |
| VASP | r2scan+rvv10 (spin) | 500 | V8Po8 | 25.686 | 14 | −600.84614 |  | 0.3314 |
| VASP | r2scan+rvv10 (spin) | 500 | V4Po4 | 25.686 | 16 | −300.24357 |  | 0.0215 |
| VASP | r2scan+rvv10 (spin) | 500 | V8Po8 | 25.686 | 10 | −601.26138 |  | 0.1320 |
| VASP | r2scan+rvv10 (spin) | 500 | V8Po8 | 25.686 | 12 | −600.87977 |  | 0.3490 |
| VASP | r2scan+rvv10 (spin) | 500 | V4Po4 | 25.686 | 18 | −300.24545 |  | 0.0226 |
| VASP | r2scan+rvv10 (spin) | 600 | V4Po4 | 24.927 | 10 | −300.81699 | −0.015 | 0.0163 |
| VASP | r2scan+rvv10 (spin) | 600 | V4Po4 | 24.908 | 10 | −300.81683 | 0.021 | 0.0197 |
| VASP | r2scan+rvv10 (spin) | 600 | V8Po8 | 25.010 | 6 | −601.56287 | 0.000 | 0.0188 |
| VASP | r2scan+rvv10 (spin) | 600 | V4Po4 | 24.908 | 28 | −300.87982 | −0.046 | 0.0209 |
| VASP | r2scan+rvv10 (spin) | 500 | V4Po4 | 25.839 | 35 | −299.52265 |  | 0.2075 |
| VASP | r2scan+rvv10 (spin) | 500 | V4Po4 | 25.839 | 35 | −299.88333 |  | 0.2944 |
| VASP | r2scan+rvv10 (spin) | 500 | V4Po4 | 25.839 | 35 | −299.75794 |  | 0.2299 |
| VASP | r2scan+rvv10 (spin) | 500 | V4Po4 | 24.908 | 30 | −300.02662 |  | 0.0232 |
| VASP | r2scan+rvv10 (spin) | 500 | V4Po4 | 24.908 | 30 | −300.62161 |  | 0.0825 |
| VASP | r2scan+rvv10 (spin) | 500 | V4Po4 | 24.908 | 30 | −299.90205 |  | 0.0708 |
| VASP | r2scan+rvv10 (spin) | 500 | V4Po4 | 24.908 | 30 | −300.80373 |  | 0.0256 |
| VASP | r2scan+rvv10 (spin) | 500 | V8Po8 | 24.908 | 26 | −601.20390 |  | 0.1032 |
| VASP | r2scan+rvv10 (spin) | 500 | V4Po4 | 24.908 | 36 | −300.02218 |  | 0.0229 |
| VASP | r2scan+rvv10 (spin) | 500 | V8Po8 | 24.908 | 18 | −600.87418 |  | 0.6020 |
| VASP | r2scan+rvv10 (spin) | 500 | Al10O16 | 9.125 | 8 | −240.58110 |  | 0.3450 |
| VASP | r2scan+rvv10 (spin) | 600 | Al10O16 | 9.067 | 8 | −240.60409 | 0.070 | 0.0062 |
| VASP | r2scan+rvv10 | 500 | Al10O16 | 9.067 | 10 | −240.20854 |  | 0.4591 |
| VASP | r2scan+rvv10 (spin) | 500 | Al10O16 | 9.067 | 10 | −240.61187 |  | 0.0062 |
| VASP | r2scan+rvv10 (spin) | 500 | Al10O16 | 9.067 | 10 | −240.59540 |  | 0.0713 |
| VASP | r2scan+rvv10 (spin) | 500 | Al10O16 | 9.067 | 18 | −240.59589 |  | 0.0715 |
| VASP | r2scan+rvv10 (spin) | 600 | Al10O16 | 9.067 | 24 | −240.60616 | 0.078 | 0.0064 |
| VASP | r2scan+rvv10 (spin) | 500 | Al4O6 | 8.514 | 13 | −95.09788 |  | 0.0292 |
| VASP | r2scan+rvv10 | 600 | Al4O6 | 8.441 | 10 | −95.10422 | 0.030 | 0.0027 |
| VASP | r2scan+rvv10 | 600 | Al4O6 | 8.441 | 32 | −95.10554 | 0.064 | 0.0028 |
| VASP | r2scan+rvv10 (spin) | 500 | Al4O6 | 9.364 | 20 | −94.79500 |  | 0.0631 |
| VASP | r2scan+rvv10 | 600 | Al4O6 | 9.300 | 13 | −94.79479 | 0.026 | 0.0050 |
| VASP | r2scan+rvv10 | 600 | Al4O6 | 9.300 | 69 | −94.79678 | 0.013 | 0.0050 |
| VASP | r2scan+rvv10 (spin) | 500 | Al16O24 | 8.998 | 8 | −379.15759 |  | 0.0680 |
| VASP | r2scan+rvv10 | 600 | Al16O24 | 8.921 | 6 | −379.18509 | −0.020 | 0.0148 |
| VASP | r2scan+rvv10 | 600 | Al16O24 | 8.921 | 18 | −379.18873 | 0.034 | 0.0150 |
| VASP | r2scan+rvv10 (spin) | 500 | Sr2Al24O38 | 9.212 | 4 | −635.36777 |  | 0.0792 |
| VASP | r2scan+rvv10 | 600 | Sr2Al24O38 | 9.144 | 3 | −635.38007 | 0.017 | 0.0121 |
| VASP | r2scan+rvv10 | 600 | Sr2Al24O38 | 9.144 | 12 | −635.38818 | 0.004 | 0.0125 |
| VASP | r2scan+rvv10 (spin) | 500 | Sr2Al4Po8 | 36.287 | 6 | −546.38740 |  | 0.1181 |
| VASP | r2scan+rvv10 | 600 | Sr2Al4Po8 | 35.355 | 5 | −546.46354 | −0.000 | 0.0025 |
| VASP | r2scan+rvv10 | 600 | Sr2Al4Po8 | 35.355 | 12 | −546.45866 | 0.007 | 0.0162 |
| VASP | r2scan+rvv10 (spin) | 500 | Al24Po2O38 | 9.296 | 4 | −695.68029 |  | 0.4584 |
| VASP | r2scan+rvv10 (spin) | 600 | Al24Po2O38 | 9.302 | 4 | −695.90829 | 0.073 | 0.0089 |
| VASP | r2scan+rvv10 (spin) | 600 | Al24Po2O38 | 9.302 | 4 | −695.90828 | 0.056 | 0.0072 |
| VASP | r2scan+rvv10 | 500 | Al24Po2O38 | 9.302 | 10 | −695.71071 |  | 0.4449 |
| VASP | r2scan+rvv10 (spin) | 500 | Al24Po2O38 | 9.302 | 10 | −695.98933 |  | 0.1134 |
| VASP | r2scan+rvv10 (spin) | 500 | Al24Po2O38 | 9.302 | 10 | −695.98939 |  | 0.1134 |
| VASP | r2scan+rvv10 (spin) | 600 | Al24Po2O38 | 9.302 | 16 | −695.97394 | 0.059 | 0.0789 |
| VASP | r2scan+rvv10 (spin) | 500 | Sr2Al4Po8 | 36.541 | 7 | −546.34147 |  | 0.1381 |
| VASP | r2scan+rvv10 | 600 | Sr2Al4Po8 | 35.686 | 6 | −546.37541 | −0.042 | 0.0402 |
| VASP | r2scan+rvv10 | 600 | Sr2Al4Po8 | 35.686 | 15 | −546.41028 | −0.060 | 0.0401 |
